# A search for the first reaction for S2: Zr5Po4F12

Its self-consistent runs, the preliminary ones and those for corrections included. Energies and band edges depend on the cutoff and k-points, and different programs and functionals share no zero. More runs aren't shown, and the results use them
| Program | Functional | Cutoff (eV) | Cell | Å³/atom | k-points | Energy (eV) | Pressure (GPa) | Largest force (eV/Å) |
| --- | --- | --- | --- | --- | --- | --- | --- | --- |
| VASP | r2scan+rvv10 (spin) | 500 | Zr4F16 | 12.027 | 11 | −224.07133 |  | 0.0439 |
| VASP | r2scan+rvv10 | 600 | Zr4F16 | 11.858 | 6 | −224.08646 | −0.092 | 0.0165 |
| VASP | r2scan+rvv10 | 600 | Zr4F16 | 11.858 | 32 | −224.08628 | −0.094 | 0.0166 |
| VASP | r2scan+rvv10 (spin) | 500 | Zr4Ag16 | 18.070 | 6 | −397.86959 |  | 0.1426 |
| VASP | r2scan+rvv10 | 600 | Zr4Ag16 | 17.768 | 10 | −398.36171 | −0.002 | 0.0088 |
| VASP | r2scan+rvv10 (spin) | 500 | Zr4Ag16 | 17.768 | 24 | −398.01624 |  | 0.0258 |
| VASP | r2scan+rvv10 | 500 | Zr4Ag16 | 17.768 | 24 | −398.01624 |  | 0.0276 |
| VASP | r2scan+rvv10 | 600 | Zr4Ag16 | 17.768 | 38 | −398.45272 | −0.121 | 0.0254 |
| VASP | r2scan+rvv10 (spin) | 500 | Ag5Zr1 | 18.334 | 10 | −118.09619 |  | 0.0888 |
| VASP | r2scan+rvv10 | 600 | Ag5Zr1 | 17.856 | 15 | −118.10631 | −0.005 | 0.0025 |
| VASP | r2scan+rvv10 (spin) | 500 | Ag5Zr1 | 17.856 | 40 | −117.99795 |  | 0.0217 |
| VASP | r2scan+rvv10 | 500 | Ag5Zr1 | 17.856 | 40 | −117.99752 |  | 0.0336 |
| VASP | r2scan+rvv10 | 600 | Ag5Zr1 | 17.856 | 63 | −118.12118 | −0.181 | 0.0317 |
